# Thermal expansion and heat capacity: CaTi2V4O15, polymorph F1

The nominal charges in CaTi2V4O15 are Ca +2, Ti +4, V +5 and O -2.

Thermal expansion and heat capacity of polymorph F1, from harmonic phonons in the learned potential
Polymorph F1's values are those of ordering F1-1 (C2/m, 44 atoms) alone. It stands for 98% of the weight at 300 K, which is its own and that of any other orderings that weren't calculated and are assigned to it. It is periodic, so disorder among the sites isn't included.
| At 300 K | Value | Error bar | The bar covers |
| --- | --- | --- | --- |
| Volume expansion, first order (10⁻⁶/K) | 16.7 | ±1.9 | supercell, mesh and strain; the two theories |
| Volume expansion, quasi-harmonic over volume (10⁻⁶/K) | 18.6 | ±2.0 | the two theories; the fit's range |
| Grüneisen parameter, αBV/Cv | 0.50 | ±0.06 | supercell, mesh and strain; the two theories |
| Cp (J/(K mol of atoms)) | 18.02 | ±0.01 | supercell, mesh and strain; the expansion's bar |
| Vibrational entropy (J/(K mol of atoms)) | 17.91 | ±0.01 | supercell, mesh and strain |
| Static bulk modulus (GPa) | 69.8 | ±0.1 | supercell, mesh and strain |
| Bulk modulus, quasi-harmonic over volume (GPa) | 64.8 | ±0.9 | the fit's range |
| Cp (J/(g K)) | 0.684 | ±0.001 | supercell, mesh and strain; the expansion's bar |
| Debye temperature of the hot limit, from the mean square frequency (K) | 904 | not calculated | nothing |

Linear expansion of F1 at 300 K, to first order (10⁻⁶/K)
| Run | Along a | Along b | Along c | Least principal value | Middle | Greatest |
| --- | --- | --- | --- | --- | --- | --- |
| Main | 4.6 | 1.1 | 12.5 | 1.1 | 1.6 | 13.9 |
| Repeated with other settings | 4.5 | 1.1 | 12.2 | 1.1 | 1.9 | 13.4 |

Against temperature
| T (K) | Volume expansion, first order (10⁻⁶/K) | Volume expansion, quasi-harmonic over volume (10⁻⁶/K) | Cp, first order (J/(g K)) | Bulk modulus, quasi-harmonic over volume (GPa) |
| --- | --- | --- | --- | --- |
| 100 | 5.5 | 6.3 | 0.269 | 67.0 |
| 200 | 12.9 | 14.2 | 0.535 | 65.9 |
| 300 | 16.7 | 18.6 | 0.684 | 64.8 |
| 400 | 18.7 | 21.3 | 0.772 | 63.6 |
| 600 | 20.6 | 24.7 | 0.860 | 61.0 |
| 900 | 21.7 | 28.4 | 0.911 | 57.0 |

Sources of the error bar on the first-order volume expansion of F1, added in quadrature
| Source | Arithmetic | Change (10⁻⁶/K) |
| --- | --- | --- |
| supercell, mesh and strain | 16.41 − 16.67 | −0.26 |
| the two theories | 18.60 − 16.67 | 1.93 |

Limits and warnings
No bar covers anharmonicity beyond the quasi-harmonic level or the functional's error.
With the force constants interpolated between the supercell's own wave vectors, F1 has imaginary modes down to 0.37i THz, which are left out of any sum that meets them. At q = (1/5, 0, 1/5) in the conventional cell's reciprocal axes, interpolation gives 0.37i THz, and a supercell that holds that wave vector gives 0.53 THz. So that mode is an artefact of the interpolation. False softness tends to overstate the atoms' thermal motion, and makes other values that hang on the lowest modes less sure.
For Ca in F1 41% of the rms force isn't harmonic at 600 K, so that element's motion is rough from there.
No separate long-range electric term is added to the phonons, so the splitting of longitudinal from transverse optical modes is missing at Γ and rough near it.
Values above room temperature assume that the phase survives.

Wall time and hardware
The relaxation and the phonons at rest, under strain and at each volume, with their tests, in the learned potential, for F1 (44 atoms in the cell): 115 s on one H100 and 20 CPU cores, both shared with up to five other calculations.
